# HSE06 under pressure for S1: SrCuHg3Au2I12

Its self-consistent runs, the preliminary ones and those for corrections included. Energies and band edges depend on the cutoff and k-points, and different programs and functionals share no zero. A gap that is reported also takes in k-points off these meshes
| Program | Functional | Cutoff (eV) | Cell | Å³/atom | k-points | Energy (eV) | Band edges on its mesh (eV) | Pressure (GPa) | Largest force (eV/Å) |
| --- | --- | --- | --- | --- | --- | --- | --- | --- | --- |
| Our DFT code | r2scan+rvv10 | 500 | Sr2Cu2Hg6Au4I24 | 37.999 | 15 | −336597.66369 | 6.0558 6.4816 | −0.165 | 0.0013 |
| Our DFT code | r2scan+rvv10 | 500 | Sr2Cu2Hg6Au4I24 | 38.381 | 15 | −336597.61780 | 5.9175 6.3770 | −0.310 | 0.0021 |
| Our DFT code | r2scan+rvv10 | 500 | Sr2Cu2Hg6Au4I24 | 38.381 | 15 | −336597.64918 | 5.9286 6.3685 | −0.271 | 0.0008 |
| Our DFT code | r2scan+rvv10 | 500 | Sr2Cu2Hg6Au4I24 | 38.381 | 15 | −336597.64933 | 5.9252 6.3578 | −0.295 | 0.0018 |
| Our DFT code | r2scan+rvv10 | 500 | Sr2Cu2Hg6Au4I24 | 37.999 | 15 | −336597.66062 | 6.0573 6.4823 | −0.147 | 0.0012 |
| Our DFT code | r2scan+rvv10 | 500 | Sr2Cu2Hg6Au4I24 | 37.999 | 15 | −336597.66113 | 6.0552 6.4941 | −0.161 | 0.0016 |
| Our DFT code | r2scan+rvv10 | 500 | Sr2Cu2Hg6Au4I24 | 37.999 | 15 | −336597.66219 | 6.0710 6.4896 | −0.165 | 0.0014 |
| Our DFT code | r2scan+rvv10 | 500 | Sr2Cu2Hg6Au4I24 | 37.246 | 15 | −336597.66358 |  | 0.104 | 0.0013 |
| Our DFT code | r2scan+rvv10 | 500 | Sr2Cu2Hg6Au4I24 | 38.766 | 15 | −336597.61848 | 5.7951 6.2569 | −0.392 | 0.0015 |
| Our DFT code | r2scan+rvv10 | 500 | Sr2Cu2Hg6Au4I24 | 37.246 | 15 | −336597.66353 |  | 0.105 | 0.0013 |
| Our DFT code | r2scan+rvv10 | 500 | Sr2Cu2Hg6Au4I24 | 38.766 | 15 | −336597.61862 | 5.7949 6.2566 | −0.393 | 0.0016 |
| Our DFT code | hse06 | 500 | Sr2Cu2Hg6Au4I24 | 37.999 | 3 | −336291.85659 | 5.6043 6.6685 |  |  |
| Our DFT code | r2scan+rvv10 | 500 | Sr2Cu2Hg6Au4I24 | 37.246 | 10 | −336597.66222 |  |  |  |
| Our DFT code | r2scan+rvv10 | 500 | Sr2Cu2Hg6Au4I24 | 37.999 | 10 | −336597.66260 | 6.0679 6.4798 |  |  |
| Our DFT code | r2scan+rvv10 | 500 | Sr2Cu2Hg6Au4I24 | 38.766 | 10 | −336597.61765 | 5.8060 6.2550 |  |  |
| Our DFT code | hse06 | 500 | Sr2Cu2Hg6Au4I24 | 37.246 | 3 | −336291.63804 | 5.8789 6.9058 |  |  |
| Our DFT code | hse06 | 500 | Sr2Cu2Hg6Au4I24 | 37.999 | 3 | −336291.85931 | 5.6088 6.6807 |  |  |
| Our DFT code | hse06 | 500 | Sr2Cu2Hg6Au4I24 | 38.766 | 3 | −336292.03721 | 5.3443 6.4617 |  |  |
